# A search for the first reaction for S1: MnAsTe4F

Its self-consistent runs, the preliminary ones and those for corrections included. Energies and band edges depend on the cutoff and k-points, and different programs and functionals share no zero
| Program | Functional | Cutoff (eV) | Cell | Å³/atom | k-points | Energy (eV) | Pressure (GPa) | Largest force (eV/Å) |
| --- | --- | --- | --- | --- | --- | --- | --- | --- |
| VASP | r2scan+rvv10 (spin) | 500 | Te6As4 | 30.894 | 9 | −208.63854 |  | 0.1947 |
| VASP | r2scan+rvv10 | 600 | Te6As4 | 29.605 | 9 | −208.73645 | −0.020 | 0.0151 |
| VASP | r2scan+rvv10 | 600 | Te6As4 | 29.605 | 29 | −208.77343 | −0.001 | 0.0974 |
| VASP | r2scan+rvv10 (spin) | 500 | Mn1Te2 | 28.590 | 12 | −67.66886 |  | 0.1102 |
| VASP | r2scan+rvv10 (spin) | 600 | Mn1Te2 | 26.371 | 24 | −67.75947 | −0.021 | 0.0014 |
| VASP | r2scan+rvv10 (spin) | 600 | Mn1Te2 | 26.341 | 24 | −67.75934 | −0.006 | 0.0045 |
| VASP | r2scan+rvv10 (spin) | 500 | Mn2Te4 | 26.341 | 78 | −135.31860 |  | 0.0930 |
| VASP | r2scan+rvv10 (spin) | 500 | Mn1Te2 | 26.341 | 65 | −67.76427 |  | 0.0198 |
| VASP | r2scan+rvv10 (spin) | 500 | Mn1Te2 | 26.341 | 50 | −67.76738 |  | 0.0297 |
| VASP | r2scan+rvv10 (spin) | 500 | Mn2Te4 | 26.341 | 25 | −135.35837 |  | 0.1748 |
| VASP | r2scan+rvv10 (spin) | 500 | Mn2Te4 | 26.341 | 66 | −135.28787 |  | 0.0666 |
| VASP | r2scan+rvv10 (spin) | 600 | Mn1Te2 | 26.341 | 173 | −67.77096 | 0.084 | 0.0044 |
| VASP | r2scan+rvv10 (spin) | 500 | Mn1Te2 | 28.590 | 40 | −67.71774 |  | 0.1965 |
| VASP | r2scan+rvv10 (spin) | 500 | Mn2Te4 | 28.590 | 78 | −135.26511 |  | 0.1144 |
| VASP | r2scan+rvv10 (spin) | 500 | Mn1Te2 | 28.590 | 65 | −67.71572 |  | 0.1742 |
| VASP | r2scan+rvv10 (spin) | 500 | Te1Mn1F2 | 21.337 | 10 | −54.59274 |  | 0.1096 |
| VASP | r2scan+rvv10 (spin) | 600 | Te1Mn1F2 | 20.417 | 14 | −54.68551 | 0.010 | 0.0028 |
| VASP | r2scan+rvv10 (spin) | 500 | Te2Mn2F4 | 20.417 | 31 | −109.35763 |  | 0.0177 |
| VASP | r2scan+rvv10 (spin) | 500 | Te1Mn1F2 | 20.417 | 28 | −54.68816 |  | 0.0008 |
| VASP | r2scan+rvv10 (spin) | 500 | Te1Mn1F2 | 20.417 | 21 | −54.67830 |  | 0.0007 |
| VASP | r2scan+rvv10 (spin) | 500 | Te2Mn2F4 | 20.417 | 14 | −109.37866 |  | 0.0117 |
| VASP | r2scan+rvv10 (spin) | 600 | Te1Mn1F2 | 20.417 | 160 | −54.66231 | 0.278 | 0.0032 |
| VASP | r2scan+rvv10 (spin) | 500 | Te1Mn1F1 | 21.511 | 13 | −48.25996 |  | 0.0753 |
| VASP | r2scan+rvv10 (spin) | 600 | Te1Mn1F1 | 20.163 | 28 | −48.33670 | −0.048 | 0.0054 |
| VASP | r2scan+rvv10 (spin) | 600 | Te1Mn1F1 | 20.076 | 24 | −48.37193 | 0.004 | 0.0092 |
| VASP | r2scan+rvv10 (spin) | 500 | Te2Mn2F2 | 20.076 | 86 | −96.71466 |  | 0.0775 |
| VASP | r2scan+rvv10 (spin) | 500 | Te1Mn1F1 | 20.076 | 69 | −48.35582 |  | 0.0443 |
| VASP | r2scan+rvv10 (spin) | 500 | Te1Mn1F1 | 20.076 | 54 | −48.34782 |  | 0.0445 |
| VASP | r2scan+rvv10 (spin) | 500 | Te2Mn2F2 | 20.076 | 27 | −96.70219 |  | 0.0545 |
| VASP | r2scan+rvv10 (spin) | 500 | Te2Mn2F2 | 20.076 | 92 | −96.71463 |  | 0.0662 |
| VASP | r2scan+rvv10 (spin) | 500 | Te4Mn4F4 | 20.076 | 49 | −193.27560 |  | 0.1136 |
| VASP | r2scan+rvv10 (spin) | 600 | Te2Mn2F2 | 19.985 | 22 | −96.79231 | 0.032 | 0.0029 |
| VASP | r2scan+rvv10 (spin) | 600 | Te2Mn2F2 | 19.985 | 112 | −96.79501 | 0.062 | 0.0182 |
| VASP | r2scan+rvv10 (spin) | 500 | Te1Mn1F1 | 21.511 | 50 | −48.29878 |  | 0.1389 |
| VASP | r2scan+rvv10 (spin) | 500 | Te2Mn2F2 | 21.511 | 78 | −96.65507 |  | 0.0660 |
| VASP | r2scan+rvv10 (spin) | 500 | Te1Mn1F1 | 21.511 | 58 | −48.31128 |  | 0.0370 |
| VASP | r2scan+rvv10 (spin) | 600 | Te2Mn2F2 | 19.527 | 21 | −96.81198 | −0.013 | 0.0303 |
| VASP | r2scan+rvv10 (spin) | 600 | Te2Mn2F2 | 19.453 | 26 | −96.83683 | 0.029 | 0.0064 |
| VASP | r2scan+rvv10 (spin) | 500 | Mn2F4 | 13.054 | 12 | −60.77166 |  | 0.0052 |
| VASP | r2scan+rvv10 (spin) | 600 | Mn2F4 | 12.962 | 12 | −60.76404 | −0.040 | 0.0031 |
| VASP | r2scan+rvv10 (spin) | 500 | Mn2F4 | 12.962 | 12 | −60.83609 |  | 0.0489 |
| VASP | r2scan+rvv10 (spin) | 500 | Mn2F4 | 12.962 | 12 | −60.77121 |  | 0.0065 |
| VASP | r2scan+rvv10 (spin) | 500 | Mn4F8 | 12.962 | 6 | −121.60784 |  | 0.0743 |
| VASP | r2scan+rvv10 (spin) | 500 | Mn4F8 | 12.962 | 14 | −121.60605 |  | 0.0508 |
| VASP | r2scan+rvv10 (spin) | 500 | Mn2F4 | 12.962 | 16 | −60.77453 |  | 0.0072 |
| VASP | r2scan+rvv10 (spin) | 500 | Mn4F8 | 12.962 | 9 | −121.54481 |  | 0.0379 |
| VASP | r2scan+rvv10 (spin) | 500 | Mn2F4 | 12.962 | 15 | −60.77092 |  | 0.0069 |
| VASP | r2scan+rvv10 (spin) | 600 | Mn2F4 | 12.962 | 36 | −60.82879 | −0.723 | 0.0454 |
| VASP | r2scan+rvv10 (spin) | 500 | Ag8Te4 | 23.193 | 10 | −251.62524 |  | 0.0654 |
| VASP | r2scan+rvv10 | 600 | Ag8Te4 | 22.527 | 13 | −252.05204 | 0.076 | 0.0125 |
| VASP | r2scan+rvv10 (spin) | 500 | Ag8Te4 | 22.527 | 33 | −251.89407 |  | 0.0115 |
| VASP | r2scan+rvv10 | 500 | Ag8Te4 | 22.527 | 33 | −251.89408 |  | 0.0148 |
| VASP | r2scan+rvv10 | 600 | Ag8Te4 | 22.527 | 56 | −252.05089 | 0.073 | 0.0155 |
| VASP | r2scan+rvv10 (spin) | 500 | Ag4Te8 | 28.597 | 4 | −277.14640 |  | 0.0966 |
| VASP | r2scan+rvv10 (spin) | 600 | Ag4Te8 | 28.053 | 4 | −277.25083 | 0.003 | 0.0043 |
| VASP | r2scan+rvv10 | 500 | Ag4Te8 | 28.053 | 11 | −277.29026 |  | 0.2326 |
| VASP | r2scan+rvv10 (spin) | 500 | Ag4Te8 | 28.053 | 11 | −277.29025 |  | 0.2324 |
| VASP | r2scan+rvv10 (spin) | 500 | Ag4Te8 | 28.053 | 11 | −277.29025 |  | 0.2312 |
| VASP | r2scan+rvv10 (spin) | 600 | Ag4Te8 | 28.053 | 15 | −277.37193 | −0.014 | 0.1492 |
| VASP | r2scan+rvv10 (spin) | 600 | Ag4Te8 | 28.053 | 15 | −277.37193 | −0.016 | 0.1492 |
